# A search for the first reaction for S1: Tb2H5Cl

Its self-consistent runs, the preliminary ones and those for corrections included. Energies and band edges depend on the cutoff and k-points, and different programs and functionals share no zero
| Program | Functional | Cutoff (eV) | Cell | Å³/atom | k-points | Energy (eV) | Pressure (GPa) | Largest force (eV/Å) |
| --- | --- | --- | --- | --- | --- | --- | --- | --- |
| VASP | r2scan+rvv10 (spin, 4f in the core) | 500 | Tb6H18 | 9.695 | 7 | −265.04803 |  | 0.0248 |
| VASP | r2scan+rvv10 (4f in the core) | 600 | Tb6H18 | 9.596 | 12 | −265.12017 | −0.007 | 0.0035 |
| VASP | r2scan+rvv10 (4f in the core) | 600 | Tb6H18 | 9.596 | 31 | −265.12179 | −0.072 | 0.0172 |
| VASP | r2scan+rvv10 (spin, 4f in the core) | 500 | Tb2H4Cl2 | 15.242 | 8 | −98.62972 |  | 0.0739 |
| VASP | r2scan+rvv10 (4f in the core) | 600 | Tb2H4Cl2 | 14.516 | 8 | −98.67443 | 0.028 | 0.0052 |
| VASP | r2scan+rvv10 (4f in the core) | 600 | Tb2H4Cl2 | 14.516 | 21 | −98.67525 | −0.011 | 0.0063 |
| VASP | r2scan+rvv10 (spin) | 500 | Zn4O8 | 9.665 | 8 | −91.44643 |  | 0.0824 |
| VASP | r2scan+rvv10 | 600 | Zn4O8 | 9.568 | 6 | −91.43983 | 0.097 | 0.0053 |
| VASP | r2scan+rvv10 | 600 | Zn4O8 | 9.568 | 22 | −91.43944 | 0.232 | 0.0064 |
| VASP | r2scan+rvv10 (spin) | 500 | Zn2O2 | 11.788 | 21 | −35.15906 |  | 0.0176 |
| VASP | r2scan+rvv10 | 600 | Zn2O2 | 11.757 | 10 | −35.15202 | −0.087 | 0.0009 |
| VASP | r2scan+rvv10 | 600 | Zn2O2 | 11.757 | 48 | −35.15797 | −0.015 | 0.0007 |
| VASP | r2scan+rvv10 (spin) | 500 | Zn1O1 | 11.784 | 16 | −17.56121 |  | 0.0000 |
| VASP | r2scan+rvv10 | 600 | Zn1O1 | 11.739 | 10 | −17.55696 | −0.079 | 0.0000 |
| VASP | r2scan+rvv10 | 600 | Zn1O1 | 11.739 | 35 | −17.56191 | −0.013 | 0.0000 |
| VASP | r2scan+rvv10 (spin) | 500 | Zn4O4 | 12.324 | 12 | −70.00801 |  | 0.0196 |
| VASP | r2scan+rvv10 | 600 | Zn4O4 | 12.273 | 9 | −70.00245 | −0.028 | 0.0012 |
| VASP | r2scan+rvv10 | 600 | Zn4O4 | 12.273 | 33 | −70.00913 | −0.008 | 0.0010 |
| VASP | r2scan+rvv10 (spin, 4f in the core) | 500 | Tb2Cl2O2 | 17.256 | 12 | −106.15777 |  | 0.1019 |
| VASP | r2scan+rvv10 (4f in the core) | 600 | Tb2Cl2O2 | 16.733 | 9 | −106.18309 | 0.013 | 0.0030 |
| VASP | r2scan+rvv10 (4f in the core) | 600 | Tb2Cl2O2 | 16.733 | 30 | −106.18412 | 0.107 | 0.0028 |
| VASP | r2scan+rvv10 (spin, 4f in the core) | 500 | Tb1Zn12 | 15.125 | 9 | −135.48557 |  | 0.1546 |
| VASP | r2scan+rvv10 (4f in the core) | 600 | Tb1Zn12 | 14.953 | 9 | −135.94743 | 0.053 | 0.0022 |
| VASP | r2scan+rvv10 (spin, 4f in the core) | 500 | Tb1Zn12 | 14.953 | 26 | −135.85747 |  | 0.0729 |
| VASP | r2scan+rvv10 (4f in the core) | 500 | Tb1Zn12 | 14.953 | 26 | −135.85747 |  | 0.0732 |
| VASP | r2scan+rvv10 (4f in the core) | 600 | Tb1Zn12 | 14.953 | 36 | −135.84606 | −0.102 | 0.0543 |
